# A pull to the peak of the stress for F1-1: Cs6KTlZn6Au4Cl24

Its self-consistent runs. A gap that is reported also takes in k-points off these meshes
| Program | Functional | Cutoff (eV) | Cell | Å³/atom | k-points | Energy (eV) | Band edges on its mesh (eV) | Pressure (GPa) | Largest force (eV/Å) |
| --- | --- | --- | --- | --- | --- | --- | --- | --- | --- |
| Our DFT code | r2scan+rvv10 | 500 | Cs6K1Tl1Zn6Au4Cl24 | 30.027 | 10 | −145739.35914 | 2.8666 6.4172 | −0.063 | 0.0025 |
| Our DFT code | r2scan+rvv10 | 500 | Cs6K1Tl1Zn6Au4Cl24 | 30.328 | 10 | −145739.34877 | 2.7773 6.3277 | −0.192 | 0.0018 |
| Our DFT code | r2scan+rvv10 | 500 | Cs6K1Tl1Zn6Au4Cl24 | 30.328 | 10 | −145739.35114 | 2.7726 6.3258 | −0.175 | 0.0016 |
| Our DFT code | r2scan+rvv10 | 500 | Cs6K1Tl1Zn6Au4Cl24 | 30.025 | 10 | −145739.35457 | 2.8587 6.4158 | −0.062 | 0.0019 |
| Our DFT code | r2scan+rvv10 | 500 | Cs6K1Tl1Zn6Au4Cl24 | 30.025 | 10 | −145739.35446 | 2.8654 6.4202 | −0.049 | 0.0020 |
| Our DFT code | r2scan+rvv10 | 500 | Cs6K1Tl1Zn6Au4Cl24 | 30.025 | 10 | −145739.35357 | 2.8651 6.4186 | −0.053 | 0.0019 |
| Our DFT code | r2scan+rvv10 | 500 | Cs6K1Tl1Zn6Au4Cl24 | 29.954 | 10 | −145739.35948 | 2.8892 6.4388 | −0.035 | 0.0014 |
| Our DFT code | r2scan+rvv10 | 500 | Cs6K1Tl1Zn6Au4Cl24 | 30.103 | 10 | −145739.29752 | 2.8389 6.4058 | −0.102 | 0.0021 |
| Our DFT code | r2scan+rvv10 | 500 | Cs6K1Tl1Zn6Au4Cl24 | 30.154 | 10 | −145739.30019 | 2.8241 6.3904 | −0.137 | 0.0018 |
| Our DFT code | r2scan+rvv10 | 500 | Cs6K1Tl1Zn6Au4Cl24 | 30.146 | 10 | −145739.30021 | 2.8262 6.3928 | −0.133 | 0.0016 |
| Our DFT code | r2scan+rvv10 | 500 | Cs6K1Tl1Zn6Au4Cl24 | 30.348 | 10 | −145739.12710 | 2.7631 6.3264 | −0.221 | 0.0014 |
| Our DFT code | r2scan+rvv10 | 500 | Cs6K1Tl1Zn6Au4Cl24 | 30.458 | 10 | −145739.13026 | 2.7312 6.2979 | −0.240 | 0.0018 |
| Our DFT code | r2scan+rvv10 | 500 | Cs6K1Tl1Zn6Au4Cl24 | 30.490 | 10 | −145739.13071 | 2.7237 6.2921 | −0.235 | 0.0015 |
| Our DFT code | r2scan+rvv10 | 500 | Cs6K1Tl1Zn6Au4Cl24 | 30.784 | 10 | −145738.88894 | 2.6573 6.2117 | −0.278 | 0.0013 |
| Our DFT code | r2scan+rvv10 | 500 | Cs6K1Tl1Zn6Au4Cl24 | 31.058 | 10 | −145738.89650 | 2.5855 6.1353 | −0.306 | 0.0020 |
| Our DFT code | r2scan+rvv10 | 500 | Cs6K1Tl1Zn6Au4Cl24 | 31.002 | 10 | −145738.89714 | 2.5995 6.1505 | −0.301 | 0.0017 |
| Our DFT code | r2scan+rvv10 | 500 | Cs6K1Tl1Zn6Au4Cl24 | 31.462 | 10 | −145738.60771 | 2.4770 6.0080 | −0.359 | 0.0021 |
| Our DFT code | r2scan+rvv10 | 500 | Cs6K1Tl1Zn6Au4Cl24 | 31.395 | 10 | −145738.61149 | 2.4886 6.0317 | −0.366 | 0.0019 |
| Our DFT code | r2scan+rvv10 | 500 | Cs6K1Tl1Zn6Au4Cl24 | 31.743 | 10 | −145738.28450 | 2.3720 5.9238 | −0.391 | 0.0010 |
| Our DFT code | r2scan+rvv10 | 500 | Cs6K1Tl1Zn6Au4Cl24 | 31.835 | 10 | −145738.28598 | 2.3458 5.9003 | −0.409 | 0.0014 |
| Our DFT code | r2scan+rvv10 | 500 | Cs6K1Tl1Zn6Au4Cl24 | 32.235 | 10 | −145737.93999 | 2.2109 5.7904 | −0.413 | 0.0015 |
| Our DFT code | r2scan+rvv10 | 500 | Cs6K1Tl1Zn6Au4Cl24 | 32.331 | 10 | −145737.94104 | 2.1817 5.7628 | −0.430 | 0.0015 |
| Our DFT code | r2scan+rvv10 | 500 | Cs6K1Tl1Zn6Au4Cl24 | 32.790 | 10 | −145737.64440 | 2.0041 5.5527 | −0.294 | 0.0023 |
| Our DFT code | r2scan+rvv10 | 500 | Cs6K1Tl1Zn6Au4Cl24 | 33.073 | 10 | −145737.69534 | 1.9277 5.4507 | −0.286 | 0.0014 |
| Our DFT code | r2scan+rvv10 | 500 | Cs6K1Tl1Zn6Au4Cl24 | 33.032 | 10 | −145737.71792 | 1.9683 5.4354 | −0.216 | 0.0019 |
| Our DFT code | r2scan+rvv10 | 500 | Cs6K1Tl1Zn6Au4Cl24 | 32.990 | 10 | −145737.72741 | 1.9957 5.4384 | −0.163 | 0.0015 |
| Our DFT code | r2scan+rvv10 | 500 | Cs6K1Tl1Zn6Au4Cl24 | 32.947 | 10 | −145737.78875 | 2.0245 5.4347 | −0.165 | 0.0014 |
| Our DFT code | r2scan+rvv10 | 500 | Cs6K1Tl1Zn6Au4Cl24 | 32.823 | 10 | −145737.84654 | 2.0147 5.4398 | −0.326 | 0.0014 |
| Our DFT code | r2scan+rvv10 | 500 | Cs6K1Tl1Zn6Au4Cl24 | 32.621 | 10 | −145738.02573 | 2.0023 5.6389 | −0.608 | 0.0021 |
| Our DFT code | r2scan+rvv10 | 500 | Cs6K1Tl1Zn6Au4Cl24 | 31.913 | 10 | −145738.09008 | 2.2472 5.7887 | −0.503 | 0.0010 |
| Our DFT code | r2scan+rvv10 | 500 | Cs6K1Tl1Zn6Au4Cl24 | 31.447 | 10 | −145738.34886 | 2.3065 5.7314 | −0.333 | 0.0015 |
| Our DFT code | r2scan+rvv10 | 500 | Cs6K1Tl1Zn6Au4Cl24 | 30.688 | 10 | −145738.41858 | 2.6130 5.9198 | −0.148 | 0.0021 |
| Our DFT code | r2scan+rvv10 | 500 | Cs6K1Tl1Zn6Au4Cl24 | 30.272 | 10 | −145738.44012 | 2.6715 6.0497 | −0.109 | 0.0023 |
| Our DFT code | r2scan+rvv10 | 500 | Cs6K1Tl1Zn6Au4Cl24 | 30.572 | 10 | −145738.45933 | 2.5745 5.9590 | −0.180 | 0.0019 |
| Our DFT code | r2scan+rvv10 | 500 | Cs6K1Tl1Zn6Au4Cl24 | 30.462 | 10 | −145738.46005 | 2.6153 5.9903 | −0.138 | 0.0013 |
| Our DFT code | r2scan+rvv10 | 500 | Cs6K1Tl1Zn6Au4Cl24 | 32.088 | 10 | −145738.11488 | 2.2616 5.8294 | −0.423 | 0.0008 |
| Our DFT code | r2scan+rvv10 | 500 | Cs6K1Tl1Zn6Au4Cl24 | 32.565 | 10 | −145737.76624 | 2.1082 5.6953 | −0.432 | 0.0021 |
| Our DFT code | r2scan+rvv10 | 500 | Cs6K1Tl1Zn6Au4Cl24 | 32.678 | 10 | −145737.67943 | 2.0710 5.6575 | −0.430 | 0.0013 |
| Our DFT code | r2scan+rvv10 | 500 | Cs6K1Tl1Zn6Au4Cl24 | 32.719 | 10 | −145737.67989 | 2.0571 5.6454 | −0.433 | 0.0011 |
